# Thermodynamic integration for F1-1: SrNb5Pt3

Its self-consistent runs, the preliminary ones and those for corrections included. Energies and band edges depend on the cutoff and k-points, and different programs and functionals share no zero
| Program | Functional | Cutoff (eV) | Cell | Å³/atom | k-points | Energy (eV) | Pressure (GPa) | Largest force (eV/Å) |
| --- | --- | --- | --- | --- | --- | --- | --- | --- |
| VASP | r2scan+rvv10 | 600 | Sr4Nb20Pt12 | 18.642 | 38 | −1225.29407 | −0.021 | 0.0683 |
| VASP | r2scan+rvv10 | 600 | Sr8Nb40Pt24 | 21.047 | 10 | −2408.94295 | −1.004 | 5.7137 |
| VASP | r2scan+rvv10 | 600 | Sr8Nb40Pt24 | 21.184 | 10 | −2414.47023 | −5.598 | 3.6884 |
| VASP | r2scan+rvv10 | 600 | Sr4Nb20Pt12 | 22.932 | 18 | −1195.01800 | −2.552 | 5.3674 |
| VASP | r2scan+rvv10 | 600 | Sr8Nb40Pt24 | 18.585 | 10 | −2443.87174 | 1.880 | 3.1752 |
| VASP | r2scan+rvv10 | 600 | Sr8Nb40Pt24 | 24.888 | 10 | −2381.97470 | −3.297 | 7.4079 |
| VASP | r2scan+rvv10 | 600 | Sr4Nb20Pt12 | 21.121 | 18 | −1197.28977 | −0.126 | 6.5882 |
| VASP | r2scan+rvv10 | 600 | Sr8Nb40Pt24 | 20.081 | 10 | −2426.41320 | −2.822 | 4.8616 |
| VASP | r2scan+rvv10 | 600 | Sr8Nb40Pt24 | 19.797 | 10 | −2432.46466 | −1.922 | 4.1690 |
| VASP | r2scan+rvv10 | 600 | Sr4Nb20Pt12 | 21.411 | 18 | −1196.97996 | 1.698 | 6.2535 |
| VASP | r2scan+rvv10 | 600 | Sr8Nb40Pt24 | 20.346 | 10 | −2429.30969 | −4.594 | 4.6644 |
| VASP | r2scan+rvv10 | 600 | Sr8Nb40Pt24 | 19.027 | 10 | −2441.77703 | −1.085 | 2.8762 |
| VASP | r2scan+rvv10 | 600 | Sr4Nb20Pt12 | 18.616 | 18 | −1219.46467 | 3.822 | 3.2170 |
| VASP | r2scan+rvv10 | 600 | Sr8Nb40Pt24 | 25.173 | 10 | −2375.56368 | −7.093 | 5.5398 |
